# Optical properties: K2NaCa6Ta6Tl2CuO24, polymorph F2

The nominal charges in K2NaCa6Ta6Tl2CuO24 are K +1, Na +1, Ca +2, Ta +5, Tl +1, Cu +1 and O -2.

Optical properties of K2NaCa6Ta6Tl2CuO24 in polymorph F2
Structure: F2-1 (Cm), 42 atoms, standing for 100% of the weight at 300 K
That share includes any other orderings that were assigned to it
Method: independent electrons in r²SCAN+rVV10, shifted by 0.61 eV to HSE06's gap
Left out: excitons, local fields (not in the ±; a field response has them), transitions that need a phonon, spin–orbit coupling in the spectrum, bands over 22 eV up
Not converged: absorption just above the edge, and so its onset and a film's efficiency
Not in the ±: the shift is matched to the least gap, but HSE06 widens the least direct gap by more than it does that one. HSE06's own least direct gap at its few points is 3.24 eV, against 3.14 after the shift. So the spectrum probably starts about 3% too low, and the values with the shift matched to the direct gap are the likelier for the onset, colour and any solar efficiency


VASP, diagonal of the static dielectric tensor before the shift (principal values and birefringence use the whole tensor)
     E(ev)        X           Y           Z
    0.000000    3.782916    3.773620    4.185526

VASP, HSE06's levels at the band edges (eV)
 k-point     7 :       0.5000    0.3333    0.3333
  band No.  band energies     occupation
    173       1.8955      2.00000
    174       2.8714      2.00000
    175       7.2342      0.00000
    176       7.4549      0.00000
 k-point     1 :       0.0000    0.0000    0.0000
  band No.  band energies     occupation
    173       2.0641      2.00000
    174       2.3953      2.00000
    175       5.6317      0.00000
    176       7.3794      0.00000

Direct transitions in r²SCAN+rVV10, with oscillator strengths f along x, y, z
lowest: 2.526 eV at Γ, (Cu d 69% and O p 28%) → (Tl p 43%, O p 19%, Cu d 14% and Ta d 10%), f = 0.0000, 0.0492, 0.0000
lowest with f ≥ 0.05: 2.581 eV at Γ, (Cu d 41%, O p 26% and Tl s 19%) → (Tl p 43%, O p 19%, Cu d 14% and Ta d 10%), f = 0.1896, 0.0000, 0.6455

First and highest prominent peaks of the mean ε₂ below 13 eV
3.24 eV: 1.14, Cu d → Tl p 20% and O p → Tl p 11%
6.80 eV: 4.86, O p → Ta d 49% and O p → O p 14%
11.88 eV: 3.34, O p → Ca d 37% and O p → Ta d 16%

Colour of daylight after 10 µm (CIELAB)
after the shift: L* 100, a* 0, b* 0
with no shift: L* 98, a* -24, b* 116

Values (± is the change between k-meshes, and at least the last digit)
Gap in r²SCAN+rVV10 (eV): 2.15
Gap in HSE06 (eV): 2.76 ± 0.01
Least direct gap after the shift (eV): 3.14 ± 0.01
Gap in HSE06 with r²SCAN's spin–orbit change (eV): 2.65 ± 0.01
Mean electronic permittivity after the shift: 3.69 ± 0.01
Most that the missing bands could add to it, by the sum rule: 0.64
Mean permittivity with no shift: 3.91
Mean index at 589 nm: 1.993 ± 0.001
Birefringence at 589 nm without local fields: 0.145 ± 0.003
Abbe number: 14 ± 1
Energy at which absorption first reaches 1 per µm (eV): 3.14 ± 0.01
Absorption 0.5 eV above the least direct gap (1/µm): 10.1 ± 7.4
Exciton's radius in the hydrogen model (Å): 3.0 (under the model's least radius, 8; binding: no value)
Ideal solar efficiency of a 500 nm film (%): 2.5 ± 0.1
Solar limit of a perfect absorber with the same gap (%): 7.8 ± 0.1

VASP, HSE06's levels at its least direct gap (eV)
 k-point     1 :       0.0000    0.0000    0.0000
  band No.  band energies     occupation
    173       2.0641      2.00000
    174       2.3953      2.00000
    175       5.6317      0.00000
    176       7.3794      0.00000
gap: 5.6317 − 2.3953 = 3.236

With the shift matched to that direct gap (the other values and the pictures keep the first shift)
shift (eV): 3.236 − 2.526 = 0.71, in place of 0.61
least direct gap (eV): 3.24, in place of 3.14
energy at which absorption first reaches 1 per µm (eV): 3.24, in place of 3.14
mean permittivity: 3.66, in place of 3.69
mean index at 589 nm: 1.980, in place of 1.993
ideal solar efficiency of a 500 nm film (%): 2.0, in place of 2.5
ideal solar efficiency of a 2 µm film (%): 2.2, in place of 2.7
colour of daylight after 10 µm (CIELAB): L* 100, a* 0, b* 0, in place of L* 100, a* 0, b* 0



Wall time and hardware
Rough PBE steps, only to start the orbitals (for the spectrum), in VASP at 600 eV, 42 atoms of F2-1 (Cm), 6 k-points, 212 bands: 298 s on 16 CPU cores (AMD EPYC)
r²SCAN+rVV10, self-consistent (for the spectrum), in VASP at 600 eV, 42 atoms of F2-1 (Cm), 6 k-points, 212 bands: 461 s on 16 CPU cores (AMD EPYC)
r²SCAN+rVV10, dielectric function at the held density (for the spectrum), in VASP at 600 eV, 42 atoms of F2-1 (Cm), 12 k-points, 368 bands: 680 s on 16 CPU cores (AMD EPYC)
r²SCAN+rVV10, dielectric function at the held density (for the spectrum), in VASP at 600 eV, 42 atoms of F2-1 (Cm), 26 k-points, 368 bands: 1566 s on 16 CPU cores (AMD EPYC)
r²SCAN+rVV10, dipoles at single k-points at the held density (for the spectrum), in VASP at 600 eV, 42 atoms of F2-1 (Cm), 3 k-points, 224 bands: 240 s on 16 CPU cores (AMD EPYC)
Rough PBE steps, only to start the orbitals (for HSE06's gap), in VASP at 500 eV, 42 atoms of F2-1 (Cm), 6 k-points, 212 bands: 215 s on 16 CPU cores (AMD EPYC)
r²SCAN, self-consistent (for HSE06's gap), in VASP at 500 eV, 42 atoms of F2-1 (Cm), 6 k-points, 212 bands: 259 s on 16 CPU cores (AMD EPYC)
r²SCAN, continued with the band edges' points (for HSE06's gap), in VASP at 500 eV, 42 atoms of F2-1 (Cm), 7 k-points, 212 bands: 251 s on 16 CPU cores (AMD EPYC)
HSE06, self-consistent from converged r²SCAN orbitals (for HSE06's gap), in VASP at 500 eV, 42 atoms of F2-1 (Cm), 7 k-points, 192 bands: 9203 s on 16 CPU cores (AMD EPYC)
Rough PBE steps, only to start the orbitals (for the error bar of HSE06's gap; the 2 starts that it took to settle the electrons), in VASP at 500 eV, 42 atoms of F2-1 (Cm), 6 k-points, 212 bands: 696 s on 16 CPU cores (AMD EPYC)
r²SCAN, self-consistent (for the error bar of HSE06's gap; the 2 passes that it took to settle the electrons), in VASP at 500 eV, 42 atoms of F2-1 (Cm), 6 k-points, 212 bands: 1577 s on 16 CPU cores (AMD EPYC)
r²SCAN, continued with the band edges' points (for the error bar of HSE06's gap), in VASP at 500 eV, 42 atoms of F2-1 (Cm), 7 k-points, 212 bands: 337 s on 16 CPU cores (AMD EPYC)
HSE06, self-consistent from converged r²SCAN orbitals (for the error bar of HSE06's gap), in VASP at 500 eV, 42 atoms of F2-1 (Cm), 7 k-points, 192 bands: 8634 s on 16 CPU cores (AMD EPYC)
Rough PBE steps, only to start the orbitals (for the spin–orbit change; the 2 starts that it took to settle the electrons), in VASP at 500 eV, 42 atoms of F2-1 (Cm), 6 k-points, 212 bands: 448 s on 16 CPU cores (AMD EPYC)
r²SCAN, self-consistent (for the spin–orbit change; the 2 passes that it took to settle the electrons), in VASP at 500 eV, 42 atoms of F2-1 (Cm), 6 k-points, 212 bands: 965 s on 16 CPU cores (AMD EPYC)
r²SCAN, continued with the band edges' points (for the spin–orbit change), in VASP at 500 eV, 42 atoms of F2-1 (Cm), 7 k-points, 212 bands: 239 s on 16 CPU cores (AMD EPYC)
Rough PBE steps, only to start the orbitals of spinors (for the spin–orbit change), in VASP at 500 eV, 42 atoms of F2-1 (Cm), 6 k-points, 424 bands: 649 s on 16 CPU cores (AMD EPYC)
r²SCAN with spin–orbit coupling, self-consistent (for the spin–orbit change), in VASP at 500 eV, 42 atoms of F2-1 (Cm), 6 k-points, 424 bands: 1077 s on 16 CPU cores (AMD EPYC)
r²SCAN with spin–orbit coupling, continued with the band edges' points (for the spin–orbit change), in VASP at 500 eV, 42 atoms of F2-1 (Cm), 7 k-points, 424 bands: 1028 s on 16 CPU cores (AMD EPYC)

Further known sources of error: the limited number of empty bands.
